# A pull to the peak of the stress for F1-1: LiInAgAuI6

Its self-consistent runs, the preliminary ones and those for corrections included. Energies and band edges depend on the cutoff and k-points, and different programs and functionals share no zero. A gap that is reported also takes in k-points off these meshes
| Program | Functional | Cutoff (eV) | Cell | Å³/atom | k-points | Energy (eV) | Band edges on its mesh (eV) | Pressure (GPa) | Largest force (eV/Å) |
| --- | --- | --- | --- | --- | --- | --- | --- | --- | --- |
| Our DFT code | r2scan+rvv10 | 500 | Li2Ag2Au2In2I12 | 36.749 | 7 | −143477.96746 | 4.9585 7.0542 | −0.001 | 0.0005 |
| Our DFT code | r2scan+rvv10 | 500 | Li2Ag2Au2In2I12 | 36.749 | 31 | −143477.96835 | 4.9584 7.0542 | −0.001 | 0.0011 |
| Our DFT code | r2scan+rvv10 | 500 | Li2Ag2Au2In2I12 | 36.909 | 13 | −143477.96566 | 4.8996 6.9987 | −0.044 | 0.0012 |
| Our DFT code | r2scan+rvv10 | 500 | Li2Ag2Au2In2I12 | 37.279 | 13 | −143477.96080 | 4.7829 6.8807 | −0.167 | 0.0005 |
| Our DFT code | r2scan+rvv10 | 500 | Li2Ag2Au2In2I12 | 37.279 | 13 | −143477.96191 | 4.7796 6.8832 | −0.168 | 0.0008 |
| Our DFT code | r2scan+rvv10 | 500 | Li2Ag2Au2In2I12 | 36.907 | 13 | −143477.96107 | 4.8989 6.9995 | −0.044 | 0.0012 |
| Our DFT code | r2scan+rvv10 | 500 | Li2Ag2Au2In2I12 | 36.907 | 13 | −143477.96396 | 4.9041 6.9978 | −0.038 | 0.0015 |
| Our DFT code | r2scan+rvv10 | 500 | Li2Ag2Au2In2I12 | 36.907 | 13 | −143477.96245 | 4.8976 7.0003 | −0.038 | 0.0012 |
| Our DFT code | r2scan+rvv10 | 500 | Li2Ag2Au2In2I12 | 36.859 | 13 | −143477.96650 | 4.9149 7.0158 | −0.025 | 0.0019 |
| Our DFT code | r2scan+rvv10 | 500 | Li2Ag2Au2In2I12 | 37.146 | 13 | −143477.94598 | 4.7907 6.9142 | −0.081 | 0.0004 |
| Our DFT code | r2scan+rvv10 | 500 | Li2Ag2Au2In2I12 | 37.079 | 13 | −143477.95121 | 4.8030 6.9372 | −0.079 | 0.0005 |
| Our DFT code | r2scan+rvv10 | 500 | Li2Ag2Au2In2I12 | 36.803 | 13 | −143477.95418 | 4.8811 7.0258 | −0.016 | 0.0011 |
| Our DFT code | r2scan+rvv10 | 500 | Li2Ag2Au2In2I12 | 36.755 | 13 | −143477.95463 | 4.8973 7.0404 | −0.001 | 0.0005 |
| Our DFT code | r2scan+rvv10 | 500 | Li2Ag2Au2In2I12 | 36.721 | 13 | −143477.95479 | 4.9090 7.0499 | 0.009 | 0.0016 |
| Our DFT code | r2scan+rvv10 | 500 | Li2Ag2Au2In2I12 | 36.962 | 13 | −143477.96187 | 4.8711 6.9798 | −0.047 | 0.0004 |
| Our DFT code | r2scan+rvv10 | 500 | Li2Ag2Au2In2I12 | 36.946 | 13 | −143477.96213 | 4.8746 6.9857 | −0.043 | 0.0009 |
| Our DFT code | r2scan+rvv10 | 500 | Li2Ag2Au2In2I12 | 37.021 | 13 | −143477.95625 | 4.8378 6.9584 | −0.060 | 0.0007 |
| Our DFT code | r2scan+rvv10 | 500 | Li2Ag2Au2In2I12 | 36.966 | 13 | −143477.95680 | 4.8527 6.9765 | −0.047 | 0.0007 |
| Our DFT code | r2scan+rvv10 | 500 | Li2Ag2Au2In2I12 | 36.919 | 13 | −143477.95690 | 4.8665 6.9919 | −0.034 | 0.0017 |
| Our DFT code | r2scan+rvv10 | 500 | Li2Ag2Au2In2I12 | 36.904 | 13 | −143477.96460 | 4.8938 7.0002 | −0.035 | 0.0009 |
| Our DFT code | r2scan+rvv10 | 500 | Li2Ag2Au2In2I12 | 36.936 | 13 | −143477.95943 | 4.8699 6.9876 | −0.039 | 0.0016 |
